# Band alignment by G₀W₀ for HfMoF10: HfMo3F22

Its self-consistent runs, the preliminary ones and those for corrections included. Energies and band edges depend on the cutoff and k-points, and different programs and functionals share no zero. A gap that is reported also takes in k-points off these meshes
| Program | Functional | Cutoff (eV) | Cell | Å³/atom | k-points | Energy (eV) | Band edges on its mesh (eV) | Pressure (GPa) | Largest force (eV/Å) |
| --- | --- | --- | --- | --- | --- | --- | --- | --- | --- |
| Our DFT code | r2scan+rvv10 | 500 | Hf2Mo2F20 | 13.444 | 12 | −57600.16695 | 1.6542 5.3671 | 0.192 | 0.0654 |
| Our DFT code | r2scan+rvv10 | 500 | Hf2Mo2F20 | 13.444 | 36 | −57600.16687 | 1.6542 5.3659 | 0.192 | 0.0654 |
| Our DFT code | r2scan+rvv10 | 500 | Hf2Mo2F20 | 13.444 | 12 | −57600.16695 | 1.6542 5.3671 |  |  |
| Our DFT code | r2scan+rvv10 | 500 | F40Hf4Mo4 | 19.839 | 13 | −115199.99310 | −2.1729 1.5360 | 0.136 | 0.1702 |
| Our DFT code | r2scan+rvv10 | 500 | Hf2Mo2F20 | 13.444 | 26 | −57600.16688 | 1.6542 5.3659 | 0.192 | 0.0654 |
| Our DFT code | r2scan+rvv10 | 500 | F20Hf2Mo2 | 26.233 | 10 | −57599.83909 | −4.1495 −0.4362 | 0.053 | 0.0566 |
| Our DFT code | r2scan+rvv10 | 500 | F20Hf2Mo2 | 26.233 | 13 | −57599.83913 | −4.1496 −0.4362 | 0.053 | 0.0566 |
| Our DFT code | r2scan+rvv10 | 500 | F20Mo2Hf2 | 27.010 | 9 | −57599.82544 | −4.3090 −0.5422 | 0.122 | 0.0035 |
| Our DFT code | r2scan+rvv10 | 500 | F20Mo2Hf2 | 27.010 | 9 | −57599.82306 | −4.3089 −0.5296 | 0.124 | 0.0036 |
| Our DFT code | r2scan+rvv10 | 500 | F40Hf4Mo4 | 19.839 | 10 | −115200.00283 | −2.1795 1.5313 | 0.133 | 0.0728 |
| Our DFT code | r2scan+rvv10 | 500 | F40Hf4Mo4 | 19.839 | 13 | −115200.00294 | −2.1794 1.5313 | 0.133 | 0.0729 |
| Our DFT code | r2scan+rvv10 | 500 | Hf2Mo2F20 | 13.444 | 9 | −57600.16682 | 1.6542 5.3671 | 0.191 | 0.0654 |
| VASP | r2scan+rvv10 | 600 | Hf2Mo2F20 | 13.444 | 12 | −282.81363 |  | −0.008 | 0.0271 |

Further known sources of error: the limited number of empty bands.
